# A search for the first reaction for F1-1: Mg5Zn4O2F14

Its self-consistent runs, the preliminary ones and those for corrections included. Energies and band edges depend on the cutoff and k-points, and different programs and functionals share no zero
| Program | Functional | Cutoff (eV) | Cell | Å³/atom | k-points | Energy (eV) | Pressure (GPa) | Largest force (eV/Å) |
| --- | --- | --- | --- | --- | --- | --- | --- | --- |
| VASP | r2scan+rvv10 (spin) | 500 | Mg2F4 | 10.788 | 20 | −42.61829 |  | 0.0567 |
| VASP | r2scan+rvv10 | 600 | Mg2F4 | 10.663 | 16 | −42.62235 | −0.072 | 0.0026 |
| VASP | r2scan+rvv10 | 600 | Mg2F4 | 10.663 | 63 | −42.62247 | −0.071 | 0.0030 |
| VASP | r2scan+rvv10 (spin) | 500 | Zn2F4 | 11.515 | 15 | −43.90478 |  | 0.0088 |
| VASP | r2scan+rvv10 | 600 | Zn2F4 | 11.451 | 12 | −43.88317 | −0.114 | 0.0015 |
| VASP | r2scan+rvv10 | 600 | Zn2F4 | 11.451 | 42 | −43.88317 | −0.103 | 0.0016 |
| VASP | r2scan+rvv10 (spin) | 500 | Zn2O2 | 11.788 | 21 | −35.15906 |  | 0.0176 |
| VASP | r2scan+rvv10 | 600 | Zn2O2 | 11.757 | 10 | −35.15202 | −0.087 | 0.0009 |
| VASP | r2scan+rvv10 | 600 | Zn2O2 | 11.757 | 48 | −35.15797 | −0.015 | 0.0007 |
| VASP | r2scan+rvv10 | 600 | O1H2 | 650.000 | 1 | −15.06425 | −0.002 | 0.0013 |
| VASP | r2scan+rvv10 | 600 | O1H2 | 650.000 | 1 | −15.06427 | −0.002 | 0.0012 |
| VASP | r2scan+rvv10 (spin) | 500 | H24O12 | 7.553 | 6 | −189.25167 |  | 0.1471 |
| VASP | r2scan+rvv10 | 600 | H24O12 | 7.623 | 6 | −189.36414 | 0.038 | 0.0126 |
| VASP | r2scan+rvv10 | 600 | H24O12 | 7.623 | 16 | −189.36403 | −0.232 | 0.0126 |
| VASP | r2scan+rvv10 (spin) | 500 | H24O12 | 7.799 | 6 | −189.14530 |  | 0.1302 |
| VASP | r2scan+rvv10 | 600 | H24O12 | 7.701 | 6 | −189.29031 | 0.011 | 0.0062 |
| VASP | r2scan+rvv10 | 600 | H24O12 | 7.701 | 18 | −189.29003 | −0.193 | 0.0065 |
| VASP | r2scan+rvv10 (spin) | 500 | H8O4 | 6.227 | 12 | −63.04217 |  | 0.1829 |
| VASP | r2scan+rvv10 | 600 | H8O4 | 6.064 | 12 | −63.09340 | 0.126 | 0.0226 |
| VASP | r2scan+rvv10 | 600 | H8O4 | 6.064 | 40 | −63.09294 | −0.169 | 0.0225 |
| VASP | r2scan+rvv10 (spin) | 500 | Zn4F4H4O4 | 8.947 | 12 | −111.46768 |  | 0.1228 |
| VASP | r2scan+rvv10 | 600 | Zn4F4H4O4 | 8.855 | 10 | −111.45727 | 0.010 | 0.0061 |
| VASP | r2scan+rvv10 | 600 | Zn4F4H4O4 | 8.855 | 36 | −111.45751 | −0.061 | 0.0060 |
| VASP | r2scan+rvv10 (spin) | 500 | Mg2F4 | 10.794 | 15 | −42.63151 |  | 0.0286 |
| VASP | r2scan+rvv10 | 600 | Mg2F4 | 10.663 | 12 | −42.62252 | −0.068 | 0.0003 |
| VASP | r2scan+rvv10 | 600 | Mg2F4 | 10.663 | 42 | −42.62253 | −0.066 | 0.0005 |
| VASP | r2scan+rvv10 (spin) | 500 | Zn6H4O4F8 | 9.942 | 10 | −155.18126 |  | 0.1272 |
| VASP | r2scan+rvv10 | 600 | Zn6H4O4F8 | 9.785 | 8 | −155.18721 | −0.089 | 0.0383 |
| VASP | r2scan+rvv10 | 600 | Zn6H4O4F8 | 9.785 | 33 | −155.18753 | −0.062 | 0.0389 |
| VASP | r2scan+rvv10 (spin) | 500 | Mg2Zn2F8 | 11.004 | 12 | −86.47923 |  | 0.0660 |
| VASP | r2scan+rvv10 | 600 | Mg2Zn2F8 | 10.881 | 12 | −86.44338 | −0.093 | 0.0023 |
| VASP | r2scan+rvv10 | 600 | Mg2Zn2F8 | 10.881 | 39 | −86.44448 | −0.053 | 0.0039 |
